# Inelastic neutron scattering: Fe5Pd4O2F14, polymorph S326

The nominal charges in Fe5Pd4O2F14 are Fe +2, Pd +2, O -2 and F -1.

Inelastic neutron scattering of polymorph S326: peaks of a powder's coherent one-phonon spectrum at 20 K, from the learned potential's phonons, averaged over Q from 2 to 10 1/Å
A peak is a bin, 1.10 meV wide, that stands over three combined standard errors above the dip between it and any higher one. The search starts after the first bin that lies wholly above 0.1 THz, and at most the ten highest are listed.
| Energy (meV) | THz | S (fm² per meV and atom) | Standard error of S over ten batches of directions |
| --- | --- | --- | --- |
| 4.9 | 1.19 | 0.1037 | ±0.0035 |
| 10.4 | 2.52 | 0.1446 | ±0.0018 |
| 23.6 | 5.70 | 0.0944 | ±0.0012 |
| 26.9 | 6.50 | 0.0753 | ±0.0008 |
| 32.3 | 7.82 | 0.0530 | ±0.0009 |
| 34.5 | 8.35 | 0.0450 | ±0.0009 |
| 38.9 | 9.41 | 0.0468 | ±0.0007 |
| 47.7 | 11.53 | 0.0311 | ±0.0006 |
| 55.4 | 13.39 | 0.0337 | ±0.0006 |
| 60.9 | 14.72 | 0.0336 | ±0.0006 |

Limits and warnings
The bars cover the sampling alone. Incoherent scattering, absorption, scattering by several phonons and the modes' widths are left out, as is which Q and E an instrument can reach.
For these phonons DFT's structure of S326 was relaxed afresh in the learned potential, which changed it by 0.6% in volume and up to 0.33 Å in an atom's place. The phonons are those of the result, which can differ from the search's structure too.
No separate long-range electric term is added to the phonons, so the splitting of longitudinal from transverse optical modes is missing at Γ and rough near it.
The potential has no spins, and magnetic scattering is left out.

Wall time and hardware
The phonons, the pair distributions and the neutron spectra together, in the learned potential, for S326 (50 atoms in the cell): 80 s on one H100 and 20 CPU cores, both shared with up to five other calculations.
